# Thermodynamic integration for S1: TiBe2Se3O10

Its self-consistent runs, the preliminary ones and those for corrections included. Energies and band edges depend on the cutoff and k-points, and different programs and functionals share no zero
| Program | Functional | Cutoff (eV) | Cell | Å³/atom | k-points | Energy (eV) | Pressure (GPa) | Largest force (eV/Å) |
| --- | --- | --- | --- | --- | --- | --- | --- | --- |
| VASP | r2scan+rvv10 | 600 | Be2Ti1Se3O10 | 13.253 | 31 | −152.73687 | −0.037 | 0.0345 |
| VASP | r2scan+rvv10 | 600 | Be4Ti2Se6O20 | 19.363 | 6 | −288.14002 | 0.241 | 6.7290 |
| VASP | r2scan+rvv10 | 600 | Be4Ti2Se6O20 | 18.706 | 7 | −288.08210 | −0.513 | 7.5010 |
| VASP | r2scan+rvv10 | 600 | Be4Ti2Se6O20 | 18.523 | 7 | −289.34359 | −0.530 | 6.1591 |
| VASP | r2scan+rvv10 | 600 | Be4Ti2Se6O20 | 14.011 | 7 | −302.42950 | −2.089 | 3.2442 |
| VASP | r2scan+rvv10 | 600 | Be4Ti2Se6O20 | 20.288 | 6 | −284.13708 | −5.906 | 6.1962 |
| VASP | r2scan+rvv10 | 600 | Be4Ti2Se6O20 | 13.747 | 7 | −301.23593 | −0.453 | 4.0102 |
| VASP | r2scan+rvv10 | 600 | Be4Ti2Se6O20 | 13.979 | 7 | −300.55336 | −1.589 | 4.5473 |
| VASP | r2scan+rvv10 | 600 | Be4Ti2Se6O20 | 14.543 | 7 | −288.33358 | 4.935 | 6.2988 |
| VASP | r2scan+rvv10 | 600 | Be4Ti2Se6O20 | 12.835 | 6 | −302.48708 | 1.938 | 2.9600 |
| VASP | r2scan+rvv10 | 600 | Be4Ti2Se6O20 | 26.980 | 7 | −285.12581 | −1.207 | 5.6493 |
| VASP | r2scan+rvv10 | 600 | Be4Ti2Se6O20 | 13.210 | 7 | −299.33603 | 1.880 | 4.6946 |
| VASP | r2scan+rvv10 | 600 | Be4Ti2Se6O20 | 13.515 | 7 | −303.95198 | 0.388 | 3.5145 |
| VASP | r2scan+rvv10 | 600 | Be4Ti2Se6O20 | 13.681 | 6 | −297.56973 | 4.729 | 7.0969 |
| VASP | r2scan+rvv10 | 600 | Be4Ti2Se6O20 | 16.244 | 7 | −285.65833 | −3.563 | 9.4410 |
| VASP | r2scan+rvv10 | 600 | Be4Ti2Se6O20 | 23.284 | 7 | −281.90827 | −0.767 | 9.4133 |
